# A shear to the peak of the stress for F1-1: SrNb5Pt3

Its self-consistent runs, the preliminary ones and those for corrections included. Energies and band edges depend on the cutoff and k-points, and different programs and functionals share no zero
| Program | Functional | Cutoff (eV) | Cell | Å³/atom | k-points | Energy (eV) | Pressure (GPa) | Largest force (eV/Å) |
| --- | --- | --- | --- | --- | --- | --- | --- | --- |
| Our DFT code | r2scan+rvv10 | 500 | Sr4Nb20Pt12 | 18.615 | 31 | −255880.24262 | −0.001 | 0.0046 |
| Our DFT code | r2scan+rvv10 | 500 | Sr4Nb20Pt12 | 18.615 | 82 | −255880.25537 | −0.016 | 0.0452 |
| Our DFT code | r2scan+rvv10 | 500 | Sr4Nb20Pt12 | 18.615 | 68 | −255880.23308 | 0.003 | 0.0014 |
| Our DFT code | r2scan+rvv10 | 500 | Sr4Nb20Pt12 | 18.801 | 68 | −255880.18586 | −1.425 | 0.0006 |
| Our DFT code | r2scan+rvv10 | 500 | Sr4Nb20Pt12 | 18.801 | 68 | −255880.18694 | −1.458 | 0.0018 |
| Our DFT code | r2scan+rvv10 | 500 | Sr4Nb20Pt12 | 18.801 | 68 | −255880.18523 | −1.490 | 0.0015 |
| Our DFT code | r2scan+rvv10 | 500 | Sr4Nb20Pt12 | 18.615 | 68 | −255880.21995 | 0.011 | 0.0014 |
| Our DFT code | r2scan+rvv10 | 500 | Sr4Nb20Pt12 | 18.615 | 68 | −255880.22274 | 0.015 | 0.0015 |
| Our DFT code | r2scan+rvv10 | 500 | Sr4Nb20Pt12 | 18.615 | 68 | −255880.23315 | −0.000 | 0.0020 |
| Our DFT code | r2scan+rvv10 | 500 | Sr4Nb20Pt12 | 18.616 | 68 | −255880.01007 | 0.235 | 0.0011 |
| Our DFT code | r2scan+rvv10 | 500 | Sr4Nb20Pt12 | 18.646 | 68 | −255880.01192 | −0.005 | 0.0015 |
| Our DFT code | r2scan+rvv10 | 500 | Sr4Nb20Pt12 | 18.688 | 68 | −255879.35189 | 0.489 | 0.0008 |
| Our DFT code | r2scan+rvv10 | 500 | Sr4Nb20Pt12 | 18.748 | 68 | −255879.35551 | 0.002 | 0.0006 |
| Our DFT code | r2scan+rvv10 | 500 | Sr4Nb20Pt12 | 18.849 | 68 | −255879.91323 | −1.543 | 0.0039 |
| Our DFT code | r2scan+rvv10 | 500 | Sr4Nb20Pt12 | 18.659 | 68 | −255879.96188 | −0.050 | 0.0101 |
| Our DFT code | r2scan+rvv10 | 500 | Sr4Nb20Pt12 | 18.653 | 68 | −255879.96173 | 0.001 | 0.0013 |
| Our DFT code | r2scan+rvv10 | 500 | Sr4Nb20Pt12 | 18.697 | 68 | −255879.72665 | −0.088 | 0.0014 |
| Our DFT code | r2scan+rvv10 | 500 | Sr4Nb20Pt12 | 18.686 | 68 | −255879.72659 | −0.001 | 0.0015 |
| Our DFT code | r2scan+rvv10 | 500 | Sr4Nb20Pt12 | 18.799 | 68 | −255879.64477 | −0.812 | 0.0052 |
| Our DFT code | r2scan+rvv10 | 500 | Sr4Nb20Pt12 | 18.698 | 68 | −255879.65728 | −0.017 | 0.0064 |
| Our DFT code | r2scan+rvv10 | 500 | Sr4Nb20Pt12 | 18.717 | 68 | −255879.54832 | −0.038 | 0.0035 |
| Our DFT code | r2scan+rvv10 | 500 | Sr4Nb20Pt12 | 18.712 | 68 | −255879.54805 | 0.008 | 0.0031 |
| Our DFT code | r2scan+rvv10 | 500 | Sr4Nb20Pt12 | 18.779 | 68 | −255879.46831 | −0.433 | 0.0124 |
| Our DFT code | r2scan+rvv10 | 500 | Sr4Nb20Pt12 | 18.725 | 68 | −255879.47207 | −0.004 | 0.0069 |
